# The study of a defect in HSE06 for F2-1: K2Na5Li19Cu4Ag2Cl32

Its self-consistent runs, the preliminary ones and those for corrections included. Energies and band edges depend on the cutoff and k-points, and different programs and functionals share no zero. A gap that is reported also takes in k-points off these meshes
| Program | Functional | Cutoff (eV) | Cell | Å³/atom | k-points | Energy (eV) | Band edges on its mesh (eV) | Pressure (GPa) | Largest force (eV/Å) |
| --- | --- | --- | --- | --- | --- | --- | --- | --- | --- |
| Our DFT code | r2scan+rvv10 | 500 | K2Na5Li19Ag2Cu4Cl32 | 18.654 | 7 | −90911.24999 | 4.9479 7.3602 | 0.040 | 0.0340 |
| Our DFT code | r2scan+rvv10 | 500 | K2Na5Li19Ag2Cu4Cl32 | 18.683 | 7 | −90911.25338 | 4.9310 7.3324 | −0.005 | 0.0079 |
| Our DFT code | r2scan+rvv10 | 500 | K2Na5Li19Ag2Cu4Cl32 | 18.683 | 23 | −90911.25343 | 4.9315 7.3325 | −0.005 | 0.0079 |
| Our DFT code | r2scan (the frozen core as stored) | 500 | K2Na5Li19Ag2Cu4Cl32 | 18.683 | 7 | −90944.55613 | 4.9469 7.3850 | 0.730 | 0.0164 |
| Our DFT code | r2scan (the frozen core as stored) | 500 | K2Na5Li19Ag2Cu4Cl32 | 18.683 | 23 | −90944.55618 | 4.9473 7.3850 | 0.730 | 0.0164 |
| Our DFT code | r2scan (the frozen core as stored) | 500 | K2Na5Li19Ag2Cu4Cl32 | 18.683 | 23 | −90944.55618 | 4.9473 7.3850 |  |  |
| Our DFT code | hse06 (the frozen core as stored) | 500 | K2Na5Li19Ag2Cu4Cl32 | 18.683 | 3 | −90753.61086 | 3.8060 7.5955 |  |  |
| Our DFT code | r2scan (the frozen core as stored) | 500 | K2Na5Li19Ag2Cu4Cl32 | 18.683 | 10 | −90944.55620 | 4.9475 7.3850 | 0.730 | 0.0164 |
| VASP | r2scan | 330 | K2Na5Li19Ag2Cu4Cl32 | 18.683 | 10 | −466.49742 |  | 0.715 | 0.0679 |
| VASP | r2scan+rvv10 | 330 | K2Na5Li19Ag2Cu4Cl32 | 18.683 | 10 | −456.01707 |  | −0.008 | 0.0621 |
| Our DFT code | r2scan | 500 | K2Na5Li19Ag2Cu4Cl32 | 18.683 | 7 | −90944.57577 | 4.9497 7.3912 | 0.748 | 0.0158 |
| Our DFT code | r2scan | 500 | K2Na5Li19Ag2Cu4Cl32 | 18.683 | 23 | −90944.57582 | 4.9502 7.3912 | 0.748 | 0.0158 |
| Our DFT code | r2scan | 500 | K2Na5Li19Ag2Cu4Cl32 | 18.683 | 7 | −90944.57577 | 4.9497 7.3912 |  |  |
| Our DFT code | r2scan | 500 | K2Na5Li19Ag2Cu4Cl32 | 18.683 | 10 | −90944.57583 | 4.9502 7.3912 |  |  |
| VASP | r2scan+rvv10 | 330 | K2Na5Li19Ag2Cu4Cl32 | 18.683 | 10 | −456.01707 |  | −0.006 | 0.0622 |

Its other runs
| Program | Run | Functional | Cutoff or basis | Atoms | k-mesh | Charge | Energy (eV) | Levels round the gap (eV) |
| --- | --- | --- | --- | --- | --- | --- | --- | --- |
| VASP | supercell | pbesol | 300 eV | 64 | one point |  | −232.63575 | 2.440 2.736 4.993 5.932 |
| VASP | supercell | pbesol | 300 eV | 63 | one point | -1 | −226.30011 | 2.236 2.565 4.878 5.810 |
| VASP | supercell | pbesol | 300 eV | 63 | one point | -1 | −226.37470 | 2.249 2.579 4.910 5.870 |
| VASP | supercell | pbesol | 300 eV | 63 | one point | -1 | −226.28142 | 2.323 2.714 4.955 5.896 |
| VASP | supercell | pbesol | 300 eV | 63 | one point | +1 | −229.95081 | 1.220 1.308 1.391 4.926 |
| VASP | supercell | pbesol | 300 eV | 63 | one point | +1 | −230.00076 | 1.345 1.376 1.448 5.034 |
| VASP | supercell | pbesol | 300 eV | 63 | one point | +1 | −229.94424 | 1.222 1.305 1.386 4.901 |
| VASP | supercell | pbesol | 300 eV | 63 | one point |  | −228.51810 | 1.501 1.556 4.954 5.899; 1.695 1.820 1.865 4.961 |
| VASP | supercell | pbesol | 300 eV | 63 | one point |  | −228.52416 | 1.558 1.625 4.951 5.908; 1.754 1.867 1.916 4.957 |
| VASP | supercell | r2scan+rvv10 | 330 eV | 64 | one point |  | −456.04575 | 2.323 2.712 5.370 6.202 |
| VASP | supercell | r2scan+rvv10 | 330 eV | 63 | one point | -1 | −443.64123 | 2.181 2.492 5.362 6.101 |
| VASP | supercell | r2scan+rvv10 | 330 eV | 63 | one point |  | −445.76692 | 1.260 1.343 5.333 6.134; 1.717 1.839 1.876 5.341 |
| VASP | supercell distorted for a carrier | pbesol | 300 eV | 63 | one point | -1 | −225.86052 | 2.809 3.606 4.929 6.013 |
| VASP | supercell distorted for a carrier | pbesol | 300 eV | 63 | one point | -1 | −225.87153 | 2.789 3.597 4.942 6.020 |
| VASP | supercell distorted for a carrier | pbesol | 300 eV | 63 | one point | -1 | −225.86053 | 2.803 3.604 4.939 6.024 |
| VASP | supercell distorted for a carrier | pbesol | 300 eV | 63 | one point | -1 | −225.84814 | 2.812 3.621 4.936 6.020 |
| VASP | supercell distorted for a carrier | pbesol | 300 eV | 63 | one point | -1 | −225.84192 | 2.813 3.623 4.927 6.018 |
| VASP | supercell distorted for a carrier | r2scan+rvv10 | 330 eV | 63 | one point | -1 | −443.16508 | 2.823 3.556 5.287 6.295 |
| VASP | supercell | pbesol | 300 eV | 63 | one point | -1 | −226.37392 | 2.255 2.563 4.990 5.888 |
| VASP | supercell | pbesol | 300 eV | 64 | one point |  | −232.62117 | 2.542 2.765 5.009 5.947 |
| VASP | supercell | hse06 | 330 eV | 63 | one point | -1 | −251.03041 | 1.034 1.371 5.647 6.428 |
| VASP | supercell | hse06 | 330 eV | 64 | one point |  | −256.85725 | 1.187 1.582 5.674 6.550 |
| VASP | supercell | hse06 | 330 eV | 63 | one point |  | −252.79867 | 0.911 1.097 5.495 6.422; 0.922 1.100 2.072 5.505 |
